# Thermal expansion and heat capacity: TiMn2Se4O2, polymorph F2

The nominal charges in TiMn2Se4O2 are Ti +4, Mn +4, Se -2 and O -2.

Thermal expansion and heat capacity of polymorph F2, from harmonic phonons in the learned potential
Polymorph F2's values are those of ordering F2-1 (P2_1, 54 atoms) alone. It stands for 100% of the weight at 300 K, which is its own and that of any other orderings that weren't calculated and are assigned to it. It is periodic, so disorder among the sites isn't included.
| At 300 K | Value | Error bar | The bar covers |
| --- | --- | --- | --- |
| Volume expansion, first order (10⁻⁶/K) | 29.7 | ±2.8 | supercell, mesh and strain; the two theories |
| Volume expansion, quasi-harmonic over volume (10⁻⁶/K) | 32.4 | ±2.7 | the two theories; the fit's range |
| Grüneisen parameter, αBV/Cv | 1.04 | ±0.09 | supercell, mesh and strain; the two theories |
| Cp (J/(K mol of atoms)) | 22.36 | ±0.04 | supercell, mesh and strain; the expansion's bar |
| Vibrational entropy (J/(K mol of atoms)) | 30.83 | ±0.01 | supercell, mesh and strain |
| Static bulk modulus (GPa) | 70.5 | ±0.3 | supercell, mesh and strain |
| Bulk modulus, quasi-harmonic over volume (GPa) | 64.8 | ±0.8 | the fit's range |
| Cp (J/(g K)) | 0.398 | ±0.001 | supercell, mesh and strain; the expansion's bar |
| Debye temperature of the hot limit, from the mean square frequency (K) | 505 | not calculated | nothing |

Linear expansion of F2 at 300 K, to first order (10⁻⁶/K)
| Run | Along a | Along b | Along c | Least principal value | Middle | Greatest |
| --- | --- | --- | --- | --- | --- | --- |
| Main | 5.9 | 13.2 | 10.4 | 5.6 | 10.9 | 13.2 |
| Repeated with other settings | 6.0 | 11.7 | 11.0 | 5.6 | 11.5 | 11.7 |

Against temperature
| T (K) | Volume expansion, first order (10⁻⁶/K) | Volume expansion, quasi-harmonic over volume (10⁻⁶/K) | Cp, first order (J/(g K)) | Bulk modulus, quasi-harmonic over volume (GPa) |
| --- | --- | --- | --- | --- |
| 100 | 19.2 | 19.6 | 0.245 | 68.1 |
| 200 | 27.0 | 28.4 | 0.355 | 66.5 |
| 300 | 29.7 | 32.4 | 0.398 | 64.8 |
| 400 | 30.9 | 35.0 | 0.419 | 63.0 |
| 600 | 31.8 | 39.2 | 0.438 | 59.2 |
| 900 | 32.3 | 46.0 | 0.451 | 53.3 |

Sources of the error bar on the first-order volume expansion of F2, added in quadrature
| Source | Arithmetic | Change (10⁻⁶/K) |
| --- | --- | --- |
| supercell, mesh and strain | 28.85 − 29.67 | −0.82 |
| the two theories | 32.35 − 29.67 | 2.68 |

Limits and warnings
No bar covers anharmonicity beyond the quasi-harmonic level or the functional's error.
The potential has no spins, so magnetic order, its heat capacity and its coupling to the lattice are left out.
For Mn in F2 46% of the rms force isn't harmonic at 600 K, so that element's motion is rough from there.
No separate long-range electric term is added to the phonons, so the splitting of longitudinal from transverse optical modes is missing at Γ and rough near it.
Values above room temperature assume that the phase survives.

Wall time and hardware
The relaxation and the phonons at rest, under strain and at each volume, with their tests, in the learned potential, for F2 (54 atoms in the cell): 210 s on one H100 and 20 CPU cores, both shared with up to five other calculations.
